# A search for the first reaction for F2-1: CaCu5P4O16

Its self-consistent runs, the preliminary ones and those for corrections included. Energies and band edges depend on the cutoff and k-points, and different programs and functionals share no zero
| Program | Functional | Cutoff (eV) | Cell | Å³/atom | k-points | Energy (eV) | Pressure (GPa) | Largest force (eV/Å) |
| --- | --- | --- | --- | --- | --- | --- | --- | --- |
| VASP | r2scan+rvv10 (spin) | 500 | Cu3P2O8 | 10.890 | 26 | −117.58937 |  | 0.5190 |
| VASP | r2scan+rvv10 (spin) | 600 | Cu3P2O8 | 10.670 | 26 | −117.64246 | −0.038 | 0.0138 |
| VASP | r2scan+rvv10 (spin) | 600 | Cu3P2O8 | 10.670 | 76 | −117.64260 | −0.022 | 0.0144 |
| VASP | r2scan+rvv10 | 500 | Cu3P2O8 | 10.670 | 38 | −116.55848 |  | 0.3658 |
| VASP | r2scan+rvv10 (spin) | 500 | Cu3P2O8 | 10.670 | 38 | −117.64516 |  | 0.0185 |
| VASP | r2scan+rvv10 (spin) | 500 | Cu3P2O8 | 10.670 | 38 | −117.66843 |  | 0.0794 |
| VASP | r2scan+rvv10 (spin) | 500 | Cu6P4O16 | 10.670 | 22 | −235.34222 |  | 0.0918 |
| VASP | r2scan+rvv10 (spin) | 500 | Cu3P2O8 | 10.670 | 42 | −117.64555 |  | 0.0187 |
| VASP | r2scan+rvv10 (spin) | 500 | Cu6P4O16 | 10.670 | 20 | −235.30884 |  | 0.0985 |
| VASP | r2scan+rvv10 (spin) | 500 | Cu3P2O8 | 10.670 | 38 | −117.64598 |  | 0.0170 |
| VASP | r2scan+rvv10 (spin) | 600 | Cu3P2O8 | 10.670 | 76 | −117.66611 | 0.011 | 0.0824 |
| VASP | r2scan+rvv10 (spin) | 500 | Ca6Cu6P8O32 | 12.328 | 5 | −516.67561 |  | 0.5607 |
| VASP | r2scan+rvv10 (spin) | 600 | Ca6Cu6P8O32 | 12.021 | 4 | −516.92029 | 0.100 | 0.0188 |
| VASP | r2scan+rvv10 | 500 | Ca6Cu6P8O32 | 12.021 | 5 | −514.37500 |  | 0.4960 |
| VASP | r2scan+rvv10 (spin) | 500 | Ca6Cu6P8O32 | 12.021 | 5 | −516.86727 |  | 0.0380 |
| VASP | r2scan+rvv10 (spin) | 500 | Ca6Cu6P8O32 | 12.021 | 5 | −516.92081 |  | 0.1160 |
| VASP | r2scan+rvv10 (spin) | 500 | Ca6Cu6P8O32 | 12.021 | 5 | −516.86555 |  | 0.0350 |
| VASP | r2scan+rvv10 (spin) | 600 | Ca6Cu6P8O32 | 12.021 | 14 | −516.97612 | −0.027 | 0.1096 |
| VASP | r2scan+rvv10 (spin) | 500 | O10P2Cu5 | 11.495 | 14 | −153.10725 |  | 0.5840 |
| VASP | r2scan+rvv10 (spin) | 600 | O10P2Cu5 | 11.125 | 14 | −153.20528 | −0.020 | 0.0248 |
| VASP | r2scan+rvv10 (spin) | 600 | O10P2Cu5 | 11.125 | 76 | −153.20523 | −0.021 | 0.0242 |
| VASP | r2scan+rvv10 | 500 | O10P2Cu5 | 11.125 | 31 | −152.05312 |  | 0.3846 |
| VASP | r2scan+rvv10 (spin) | 500 | O10P2Cu5 | 11.125 | 31 | −153.21377 |  | 0.0293 |
| VASP | r2scan+rvv10 (spin) | 500 | O10P2Cu5 | 11.125 | 31 | −153.28994 |  | 0.1359 |
| VASP | r2scan+rvv10 (spin) | 500 | O10P2Cu5 | 11.125 | 31 | −153.28667 |  | 0.2342 |
| VASP | r2scan+rvv10 (spin) | 500 | O10P2Cu5 | 11.125 | 31 | −153.32194 |  | 0.2050 |
| VASP | r2scan+rvv10 (spin) | 500 | O10P2Cu5 | 11.125 | 31 | −153.25912 |  | 0.1609 |
| VASP | r2scan+rvv10 (spin) | 500 | O20P4Cu10 | 11.125 | 16 | −306.66279 |  | 0.1964 |
| VASP | r2scan+rvv10 (spin) | 500 | O10P2Cu5 | 11.125 | 31 | −153.21227 |  | 0.0300 |
| VASP | r2scan+rvv10 (spin) | 600 | O10P2Cu5 | 11.100 | 10 | −153.32504 | −0.001 | 0.0166 |
| VASP | r2scan+rvv10 (spin) | 600 | O20P4Cu10 | 11.126 | 5 | −306.67096 | 0.039 | 0.0144 |
| VASP | r2scan+rvv10 (spin) | 500 | Ca4Cu4P8O28 | 11.849 | 6 | −429.49729 |  | 0.3191 |
| VASP | r2scan+rvv10 (spin) | 600 | Ca4Cu4P8O28 | 11.529 | 4 | −429.68714 | 0.140 | 0.0249 |
| VASP | r2scan+rvv10 | 500 | Ca4Cu4P8O28 | 11.529 | 6 | −427.51275 |  | 0.2536 |
| VASP | r2scan+rvv10 (spin) | 500 | Ca4Cu4P8O28 | 11.529 | 6 | −429.62881 |  | 0.0403 |
| VASP | r2scan+rvv10 (spin) | 500 | Ca4Cu4P8O28 | 11.529 | 6 | −429.62959 |  | 0.0361 |
| VASP | r2scan+rvv10 (spin) | 500 | Ca4Cu4P8O28 | 11.529 | 6 | −429.63223 |  | 0.0359 |
| VASP | r2scan+rvv10 (spin) | 600 | Ca4Cu4P8O28 | 11.529 | 17 | −429.69201 | 0.072 | 0.0276 |
| VASP | r2scan+rvv10 | 600 | O1H2 | 650.000 | 1 | −15.06425 | −0.002 | 0.0013 |
| VASP | r2scan+rvv10 | 600 | O1H2 | 650.000 | 1 | −15.06426 | −0.002 | 0.0012 |
| VASP | r2scan+rvv10 (spin) | 500 | H24O12 | 7.553 | 6 | −189.25167 |  | 0.1471 |
| VASP | r2scan+rvv10 | 600 | H24O12 | 7.623 | 6 | −189.36404 | 0.038 | 0.0118 |
| VASP | r2scan+rvv10 | 600 | H24O12 | 7.623 | 16 | −189.36341 | −0.243 | 0.0126 |
| VASP | r2scan+rvv10 (spin) | 500 | H24O12 | 7.799 | 6 | −189.14530 |  | 0.1302 |
| VASP | r2scan+rvv10 | 600 | H24O12 | 7.701 | 6 | −189.29033 | 0.054 | 0.0072 |
| VASP | r2scan+rvv10 | 600 | H24O12 | 7.701 | 18 | −189.29000 | −0.189 | 0.0077 |
| VASP | r2scan+rvv10 (spin) | 500 | H8O4 | 6.227 | 12 | −63.04217 |  | 0.1829 |
| VASP | r2scan+rvv10 | 600 | H8O4 | 6.065 | 12 | −63.09342 | 0.128 | 0.0228 |
| VASP | r2scan+rvv10 | 600 | H8O4 | 6.065 | 40 | −63.09315 | −0.150 | 0.0230 |
| VASP | r2scan+rvv10 (spin) | 500 | Ca2H10P2O12 | 9.471 | 11 | −194.00431 |  | 0.2113 |
| VASP | r2scan+rvv10 | 600 | Ca2H10P2O12 | 9.118 | 8 | −194.15137 | 0.033 | 0.0296 |
| VASP | r2scan+rvv10 | 600 | Ca2H10P2O12 | 9.118 | 31 | −194.15313 | −0.080 | 0.0294 |
| VASP | r2scan+rvv10 (spin) | 500 | Cu8H4P4O20 | 11.097 | 8 | −302.37823 |  | 0.5816 |
| VASP | r2scan+rvv10 (spin) | 600 | Cu8H4P4O20 | 10.911 | 8 | −302.52792 | 0.025 | 0.0095 |
| VASP | r2scan+rvv10 (spin) | 600 | Cu8H4P4O20 | 10.911 | 22 | −302.53138 | −0.008 | 0.0116 |
| VASP | r2scan+rvv10 | 500 | Cu8H4P4O20 | 10.911 | 10 | −299.90843 |  | 0.6493 |
| VASP | r2scan+rvv10 (spin) | 500 | Cu8H4P4O20 | 10.911 | 10 | −302.54088 |  | 0.0707 |
| VASP | r2scan+rvv10 (spin) | 500 | Cu8H4P4O20 | 10.911 | 10 | −302.65120 |  | 0.2244 |
| VASP | r2scan+rvv10 (spin) | 500 | Cu8H4P4O20 | 10.911 | 11 | −302.61928 |  | 0.2163 |
| VASP | r2scan+rvv10 (spin) | 500 | Cu8H4P4O20 | 10.911 | 10 | −302.53872 |  | 0.0705 |
| VASP | r2scan+rvv10 (spin) | 500 | Cu8H4P4O20 | 10.911 | 10 | −302.66989 |  | 0.2184 |
| VASP | r2scan+rvv10 (spin) | 600 | Cu8H4P4O20 | 10.911 | 16 | −302.66115 | −0.056 | 0.1600 |
| VASP | r2scan+rvv10 (spin) | 500 | Cu8H4P4O20 | 11.115 | 8 | −302.37372 |  | 0.5945 |
| VASP | r2scan+rvv10 (spin) | 600 | Cu8H4P4O20 | 10.741 | 8 | −302.62426 | −0.057 | 0.0404 |
| VASP | r2scan+rvv10 (spin) | 600 | Cu8H4P4O20 | 10.741 | 28 | −302.62321 | −0.050 | 0.0404 |
| VASP | r2scan+rvv10 | 500 | Cu8H4P4O20 | 10.741 | 11 | −299.95875 |  | 0.6954 |
| VASP | r2scan+rvv10 (spin) | 500 | Cu8H4P4O20 | 10.741 | 11 | −302.62597 |  | 0.0546 |
| VASP | r2scan+rvv10 (spin) | 500 | Cu8H4P4O20 | 10.741 | 11 | −302.66408 |  | 0.1869 |
| VASP | r2scan+rvv10 (spin) | 500 | Cu8H4P4O20 | 10.741 | 11 | −302.73384 |  | 0.2313 |
| VASP | r2scan+rvv10 (spin) | 500 | Cu8H4P4O20 | 10.741 | 11 | −302.71396 |  | 0.2338 |
| VASP | r2scan+rvv10 (spin) | 500 | Cu8H4P4O20 | 10.741 | 11 | −302.66540 |  | 0.1885 |
| VASP | r2scan+rvv10 (spin) | 600 | Cu8H4P4O20 | 10.741 | 20 | −302.73189 | −0.133 | 0.1836 |
| VASP | r2scan+rvv10 (spin) | 500 | Cu6H6P6O24 | 11.691 | 6 | −345.75272 |  | 0.6385 |
| VASP | r2scan+rvv10 (spin) | 600 | Cu6H6P6O24 | 11.494 | 4 | −345.88814 | 0.066 | 0.0349 |
| VASP | r2scan+rvv10 | 500 | Cu6H6P6O24 | 11.494 | 6 | −343.13761 |  | 0.5570 |
| VASP | r2scan+rvv10 (spin) | 500 | Cu6H6P6O24 | 11.494 | 6 | −345.85192 |  | 0.0585 |
| VASP | r2scan+rvv10 (spin) | 500 | Cu6H6P6O24 | 11.494 | 6 | −345.84357 |  | 0.0577 |
| VASP | r2scan+rvv10 (spin) | 500 | Cu6H6P6O24 | 11.494 | 14 | −345.85299 |  | 0.1149 |
| VASP | r2scan+rvv10 (spin) | 600 | Cu6H6P6O24 | 11.494 | 28 | −345.89308 | 0.049 | 0.1085 |
| VASP | r2scan+rvv10 (spin) | 500 | Ca4H4P4O16 | 11.111 | 14 | −261.85999 |  | 0.2215 |
| VASP | r2scan+rvv10 | 600 | Ca4H4P4O16 | 10.869 | 7 | −261.98147 | −0.050 | 0.0340 |
| VASP | r2scan+rvv10 | 600 | Ca4H4P4O16 | 10.869 | 42 | −261.98212 | −0.097 | 0.0338 |
| VASP | r2scan+rvv10 (spin) | 500 | Ca2H12P4O18 | 10.648 | 10 | −273.25766 |  | 0.2639 |
| VASP | r2scan+rvv10 | 600 | Ca2H12P4O18 | 10.139 | 7 | −273.48708 | −0.006 | 0.0256 |
| VASP | r2scan+rvv10 | 600 | Ca2H12P4O18 | 10.139 | 31 | −273.48747 | −0.100 | 0.0254 |
